# Thermoelectric transport: K2Tl2Ag2Sn9Au3Cl27, polymorph S153

The nominal charges in K2Tl2Ag2Sn9Au3Cl27 are K +1, Tl +1, Ag +1, Sn +2, Au +1 and Cl -1.

Seebeck coefficient from the bands alone at 300 K, by net doping, for S153 with a gap of 3.87 eV, in μV/K (VASP, r²SCAN without spin–orbit coupling; BoltzTraP2; ± is the largest change with a tenth of the k-points left out)
| State | Carriers | 10¹⁸ per cm³ | 10¹⁹ | 10²⁰ | 10¹⁹, with the rate following the density of states |
| --- | --- | --- | --- | --- | --- |
| S153 | holes (too heavy for band transport) | +626 | +427 ± 1 | +224 | +432 |
| S153 | electrons (too heavy for band transport) | −612 | −414 ± 3 | −215 | −373 |

No power factor or zT
Neither is given for holes and electrons, since their scattering wasn't calculated.
